# A shear to the peak of the stress for F1-1: Rb3Li2Tl2Ag2Sb9O27

Its self-consistent runs, the preliminary ones and those for corrections included. Energies and band edges depend on the cutoff and k-points, and different programs and functionals share no zero. A gap that is reported also takes in k-points off these meshes
| Program | Functional | Cutoff (eV) | Cell | Å³/atom | k-points | Energy (eV) | Band edges on its mesh (eV) | Pressure (GPa) | Largest force (eV/Å) |
| --- | --- | --- | --- | --- | --- | --- | --- | --- | --- |
| Our DFT code | r2scan+rvv10 | 500 | Rb3Li2Tl2Ag2Sb9O27 | 14.194 | 10 | −122169.91824 | 7.8963 9.5594 | −0.005 | 0.0036 |
| Our DFT code | r2scan+rvv10 | 500 | Rb3Li2Tl2Ag2Sb9O27 | 14.194 | 38 | −122169.91853 | 7.8962 9.5594 | −0.005 | 0.0036 |
| Our DFT code | r2scan+rvv10 | 500 | Rb3Li2Tl2Ag2Sb9O27 | 14.194 | 18 | −122169.91589 | 7.9100 9.5611 | 0.017 | 0.0006 |
| Our DFT code | r2scan+rvv10 | 500 | Rb3Li2Tl2Ag2Sb9O27 | 14.336 | 18 | −122169.85965 | 7.7810 9.3273 | −1.133 | 0.0017 |
| Our DFT code | r2scan+rvv10 | 500 | Rb3Li2Tl2Ag2Sb9O27 | 14.336 | 18 | −122169.86664 | 7.7022 9.3527 | −1.153 | 0.0010 |
| Our DFT code | r2scan+rvv10 | 500 | Rb3Li2Tl2Ag2Sb9O27 | 14.336 | 18 | −122169.89789 | 7.7129 9.4082 | −0.558 | 0.0016 |
| Our DFT code | r2scan+rvv10 | 500 | Rb3Li2Tl2Ag2Sb9O27 | 14.194 | 18 | −122169.90196 | 7.9357 9.5566 | 0.002 | 0.0019 |
| Our DFT code | r2scan+rvv10 | 500 | Rb3Li2Tl2Ag2Sb9O27 | 14.194 | 18 | −122169.91340 | 7.9151 9.5610 | 0.028 | 0.0009 |
| Our DFT code | r2scan+rvv10 | 500 | Rb3Li2Tl2Ag2Sb9O27 | 14.198 | 18 | −122169.91630 | 7.9060 9.5568 | −0.000 | 0.0016 |
| Our DFT code | r2scan+rvv10 | 500 | Rb3Li2Tl2Ag2Sb9O27 | 14.208 | 18 | −122169.88318 | 7.9173 9.5474 | 0.033 | 0.0009 |
| Our DFT code | r2scan+rvv10 | 500 | Rb3Li2Tl2Ag2Sb9O27 | 14.215 | 18 | −122169.88320 | 7.9088 9.5398 | 0.000 | 0.0019 |
| Our DFT code | r2scan+rvv10 | 500 | Rb3Li2Tl2Ag2Sb9O27 | 14.238 | 18 | −122169.78660 | 7.8728 9.5138 | 0.018 | 0.0020 |
| Our DFT code | r2scan+rvv10 | 500 | Rb3Li2Tl2Ag2Sb9O27 | 14.237 | 18 | −122169.78668 | 7.8723 9.5127 | −0.001 | 0.0015 |
| Our DFT code | r2scan+rvv10 | 500 | Rb3Li2Tl2Ag2Sb9O27 | 14.259 | 18 | −122169.64258 | 7.7907 9.4779 | 0.017 | 0.0018 |
| Our DFT code | r2scan+rvv10 | 500 | Rb3Li2Tl2Ag2Sb9O27 | 14.257 | 18 | −122169.64276 | 7.7927 9.4783 | 0.000 | 0.0012 |
| Our DFT code | r2scan+rvv10 | 500 | Rb3Li2Tl2Ag2Sb9O27 | 14.277 | 18 | −122169.47308 | 7.6585 9.4301 | −0.033 | 0.0025 |
| Our DFT code | r2scan+rvv10 | 500 | Rb3Li2Tl2Ag2Sb9O27 | 14.260 | 18 | −122169.47384 | 7.6770 9.4435 | −0.002 | 0.0010 |
| Our DFT code | r2scan+rvv10 | 500 | Rb3Li2Tl2Ag2Sb9O27 | 14.258 | 18 | −122169.47387 | 7.6797 9.4450 | 0.000 | 0.0009 |
| Our DFT code | r2scan+rvv10 | 500 | Rb3Li2Tl2Ag2Sb9O27 | 14.259 | 18 | −122169.32957 | 7.5024 9.3923 | −0.196 | 0.0016 |
| Our DFT code | r2scan+rvv10 | 500 | Rb3Li2Tl2Ag2Sb9O27 | 14.205 | 18 | −122169.33357 | 7.5705 9.4451 | −0.006 | 0.0011 |
| Our DFT code | r2scan+rvv10 | 500 | Rb3Li2Tl2Ag2Sb9O27 | 14.205 | 18 | −122169.33362 | 7.5711 9.4454 | 0.003 | 0.0019 |
| Our DFT code | r2scan+rvv10 | 500 | Rb3Li2Tl2Ag2Sb9O27 | 14.205 | 18 | −122169.33362 | 7.5708 9.4452 | 0.001 | 0.0019 |
| Our DFT code | r2scan+rvv10 | 500 | Rb3Li2Tl2Ag2Sb9O27 | 14.257 | 18 | −122169.55923 | 7.7442 9.4640 | 0.012 | 0.0018 |
| Our DFT code | r2scan+rvv10 | 500 | Rb3Li2Tl2Ag2Sb9O27 | 14.262 | 18 | −122169.55923 | 7.7386 9.4602 | −0.000 | 0.0009 |
| Our DFT code | r2scan+rvv10 | 500 | Rb3Li2Tl2Ag2Sb9O27 | 14.259 | 18 | −122169.39437 | 7.5932 9.4180 | −0.051 | 0.0005 |
| Our DFT code | r2scan+rvv10 | 500 | Rb3Li2Tl2Ag2Sb9O27 | 14.236 | 18 | −122169.39541 | 7.6168 9.4356 | −0.001 | 0.0008 |
| Our DFT code | r2scan+rvv10 | 500 | Rb3Li2Tl2Ag2Sb9O27 | 14.235 | 18 | −122169.39547 | 7.6193 9.4364 | 0.000 | 0.0009 |
| Our DFT code | r2scan+rvv10 | 500 | Rb3Li2Tl2Ag2Sb9O27 | 14.259 | 18 | −122169.60160 | 7.7674 9.4700 | 0.003 | 0.0017 |
